# Inelastic neutron scattering: NaCr3Cl8O, polymorph S22

The nominal charges in NaCr3Cl8O are Na +1, Cr +3, Cl -1 and O -2.

Inelastic neutron scattering of polymorph S22: peaks of a powder's coherent one-phonon spectrum at 20 K, from the learned potential's phonons, averaged over Q from 2 to 10 1/Å
A peak is a bin, 1.06 meV wide, that stands over three combined standard errors above the dip between it and any higher one. The search starts after the first bin that lies wholly above 0.1 THz, and at most the ten highest are listed.
| Energy (meV) | THz | S (fm² per meV and atom) | Standard error of S over ten batches of directions |
| --- | --- | --- | --- |
| 6.9 | 1.66 | 0.3210 | ±0.0127 |
| 14.3 | 3.46 | 0.3570 | ±0.0042 |
| 17.5 | 4.22 | 0.3167 | ±0.0066 |
| 21.7 | 5.25 | 0.1274 | ±0.0029 |
| 24.9 | 6.02 | 0.0902 | ±0.0022 |
| 29.1 | 7.04 | 0.2178 | ±0.0043 |
| 31.2 | 7.55 | 0.2088 | ±0.0038 |
| 33.4 | 8.06 | 0.1799 | ±0.0023 |
| 36.5 | 8.83 | 0.1126 | ±0.0015 |
| 74.6 | 18.05 | 0.0350 | ±0.0009 |

Limits and warnings
The bars cover the sampling alone. Incoherent scattering, absorption, scattering by several phonons and the modes' widths are left out, as is which Q and E an instrument can reach.
For Na in S22 47% of the rms force isn't harmonic at 300 K, so that element's motion is rough from there.
No separate long-range electric term is added to the phonons, so the splitting of longitudinal from transverse optical modes is missing at Γ and rough near it.
The potential has no spins, and magnetic scattering is left out.

Wall time and hardware
The phonons, the pair distributions and the neutron spectra together, in the learned potential, for S22 (26 atoms in the cell): 10 s on one H100 and 20 CPU cores, both shared with up to five other calculations.
